# Phonons of GeF4 in DFT: V2CrGeF20

Calculated with VASP (r²SCAN+rVV10) and phonopy.

## The displacements

| Run | Atom | Displacement (Å) | Energy above the undisplaced cell (meV) | Restoring force over displacement (eV/Å²) | Electronic steps |
| --- | --- | --- | --- | --- | --- |
| 1 | F 1 | 0.0000 0.0000 0.0200 | 6.09 | 12.849 | 17 |
| 2 | Ge 65 | 0.0000 0.0000 0.0200 | 12.06 | 44.836 | 14 |
| 3 | F 1 | 0.0000 0.0000 −0.0200 | 5.83 | 12.487 | 17 |
| 4 | Ge 65 | 0.0000 0.0000 −0.0200 | 12.21 | 44.874 | 18 |

## The run that the report quotes

```
DAV:  12    -0.596930181883E+03   -0.13061E-03   -0.64072E-05  6640   0.831E-02    0.266E-01
DAV:  13    -0.596930129483E+03    0.52401E-04   -0.45810E-05  6856   0.107E-01    0.199E-01
DAV:  14    -0.596930110158E+03    0.19325E-04   -0.67075E-04  7440   0.215E-01    0.292E-02
DAV:  15    -0.596930185341E+03   -0.75183E-04   -0.80447E-05  7416   0.415E-02    0.387E-02
DAV:  16    -0.596930192240E+03   -0.68995E-05   -0.24782E-06  3424   0.924E-03    0.368E-02
DAV:  17    -0.596930194817E+03   -0.25762E-05   -0.68976E-07  3040   0.691E-03    0.360E-02
DAV:  18    -0.596930194240E+03    0.57661E-06   -0.67433E-07  2856   0.452E-03
   1 F= -.59693019E+03 E0= -.59693019E+03  d E =-.592122E-17
```

```
  FREE ENERGIE OF THE ION-ELECTRON SYSTEM (eV)
  ---------------------------------------------------
  free  energy   TOTEN  =      -596.93019424 eV

  energy  without entropy=     -596.93019424  energy(sigma->0) =     -596.93019424
 POSITION                                       TOTAL-FORCE (eV/Angst)
 -----------------------------------------------------------------------------------
     -8.86381      1.64803      1.64803         0.008946      0.008946      0.003147
     -0.97993      4.27599      4.27599        -0.002161     -0.001905      0.000135
     -3.60789      6.90396      6.90396        -0.000848     -0.000848     -0.000847
     -6.23585      9.53192      9.53192        -0.004774     -0.003968     -0.007345
     -6.23585      9.53192      4.27599        -0.001905     -0.002161      0.000135
     -8.86381      1.64803      6.90396        -0.005888     -0.005888      0.000944
     -0.97993      4.27599      9.53192        -0.003968     -0.004774     -0.007345
     -3.60789      6.90396      1.64803        -0.006876     -0.006876     -0.004465
     -6.23585      4.27599      9.53192        -0.003950     -0.003950     -0.005759
     -8.86381      6.90396      1.64803        -0.001020     -0.007715     -0.002180
     -0.97993      9.53192      4.27599        -0.001339     -0.001339      0.005730
     -3.60789      1.64803      6.90396         0.000425     -0.003075      0.000592
     -3.60789      1.64803      1.64803        -0.007715     -0.001020     -0.002180
     -6.23585      4.27599      4.27599        -0.002301     -0.002301     -0.000824
     -8.86381      6.90396      6.90396        -0.003075      0.000425      0.000592
     -0.97993      9.53192      9.53192        -0.200963     -0.200963     -0.230687
     -9.53192      9.53192      0.97993        -0.182603      0.182603     -0.219386
     -1.64803      1.64803      3.60789        -0.000051      0.000051      0.007585
     -4.27599      4.27599      6.23585         0.003506     -0.003506      0.005777
     -6.90396      6.90396      8.86381        -0.001050      0.001050      0.002130
     -6.90396      6.90396      3.60789         0.004899     -0.004899      0.005751
     -9.53192      9.53192      6.23585         0.004425     -0.004425      0.012359
     -1.64803      1.64803      8.86381         0.015061     -0.015061      0.009824
     -4.27599      4.27599      0.97993         0.001968     -0.001968      0.000966
     -6.90396      1.64803      8.86381        -0.001934     -0.004722      0.004286
     -9.53192      4.27599      0.97993         0.001910     -0.001078     -0.000658
     -1.64803      6.90396      3.60789         0.002772     -0.006251      0.007264
     -4.27599      9.53192      6.23585         0.003912     -0.003645      0.006735
     -4.27599      9.53192      0.97993         0.001078     -0.001910     -0.000658
     -6.90396      1.64803      3.60789         0.006251     -0.002772      0.007264
     -9.53192      4.27599      6.23585         0.003645     -0.003912      0.006735
     -1.64803      6.90396      8.86381         0.004722      0.001934      0.004286
     -6.90396      8.86381      1.64803         0.007715      0.001020     -0.002180
     -9.53192      0.97993      4.27599         0.001339      0.001339      0.005730
     -1.64803      3.60789      6.90396         0.003075     -0.000425      0.000592
     -4.27599      6.23585      9.53192         0.003950      0.003950     -0.005759
     -4.27599      6.23585      4.27599         0.002301      0.002301     -0.000824
     -6.90396      8.86381      6.90396        -0.000425      0.003075      0.000592
     -9.53192      0.97993      9.53192         0.200963      0.200963     -0.230687
     -1.64803      3.60789      1.64803         0.001020      0.007715     -0.002180
     -4.27599      0.97993      9.53192         0.004774      0.003968     -0.007345
     -6.90396      3.60789      1.64803         0.006876      0.006876     -0.004465
     -9.53192      6.23585      4.27599         0.002161      0.001905      0.000135
     -1.64803      8.86381      6.90396         0.005888      0.005888      0.000944
     -1.64803      8.86381      1.64803        -0.008946     -0.008946      0.003147
     -4.27599      0.97993      4.27599         0.001905      0.002161      0.000135
     -6.90396      3.60789      6.90396         0.000848      0.000848     -0.000847
     -9.53192      6.23585      9.53192         0.003968      0.004774     -0.007345
     -0.97993      0.97993      0.97993         0.182603     -0.182603     -0.219386
     -3.60789      3.60789      3.60789        -0.004899      0.004899      0.005751
     -6.23585      6.23585      6.23585        -0.003506      0.003506      0.005777
     -8.86381      8.86381      8.86381        -0.015061      0.015061      0.009824
     -8.86381      8.86381      3.60789         0.000051     -0.000051      0.007585
     -0.97993      0.97993      6.23585        -0.004425      0.004425      0.012359
     -3.60789      3.60789      8.86381         0.001050     -0.001050      0.002130
     -6.23585      6.23585      0.97993        -0.001968      0.001968      0.000966
     -8.86381      3.60789      8.86381        -0.004722     -0.001934      0.004286
     -0.97993      6.23585      0.97993        -0.001910      0.001078     -0.000658
     -3.60789      8.86381      3.60789        -0.006251      0.002772      0.007264
     -6.23585      0.97993      6.23585        -0.003912      0.003645      0.006735
     -6.23585      0.97993      0.97993        -0.001078      0.001910     -0.000658
     -8.86381      3.60789      3.60789        -0.002772      0.006251      0.007264
     -0.97993      6.23585      6.23585        -0.003645      0.003912      0.006735
     -3.60789      8.86381      8.86381         0.001934      0.004722      0.004286
      0.00000      0.00000     10.49184         0.000000      0.000000      0.897474
     -2.62796      2.62796      2.62796         0.015203     -0.015203     -0.011700
     -5.25592      5.25592      5.25592         0.000000      0.000000     -0.008793
     -7.88388      7.88388      7.88388         0.015245     -0.015245     -0.011436
     -7.88388      7.88388      2.62796        -0.015203      0.015203     -0.011700
      0.00000      0.00000      5.25592         0.000000      0.000000     -0.036827
     -2.62796      2.62796      7.88388        -0.015245      0.015245     -0.011436
     -5.25592      5.25592      0.00000         0.000000      0.000000      0.011091
     -7.88388      2.62796      7.88388         0.015210      0.015210     -0.011376
      0.00000      5.25592      0.00000         0.000000      0.000000      0.017393
     -2.62796      7.88388      2.62796         0.015147      0.015147     -0.011583
     -5.25592      0.00000      5.25592         0.000000      0.000000     -0.012675
     -5.25592      0.00000      0.00000         0.000000      0.000000      0.017393
     -7.88388      2.62796      2.62796        -0.015147     -0.015147     -0.011583
      0.00000      5.25592      5.25592         0.000000      0.000000     -0.012675
     -2.62796      7.88388      7.88388        -0.015210     -0.015210     -0.011376
 -----------------------------------------------------------------------------------
    total drift:                                0.000017      0.000043     -0.020781
```

## Frequencies at the wave vectors that the supercell holds, in THz

(0.500, 0.500, 0.500): 0.54i 0.54i 0.54i 3.12 3.12 3.12 7.27 7.27 7.29 7.29 7.29 22.01 23.74 23.74 23.74

(−0.250, 0.250, 0.250): 1.49 1.49 2.25 2.52 3.50 3.50 6.17 6.65 7.29 7.29 8.20 21.75 23.33 23.33 24.14

(0.500, 0.000, 0.500): 1.59 2.16 2.24 2.78 3.26 3.99 6.24 6.26 7.36 7.44 7.81 21.73 23.07 23.43 24.08

(0.250, 0.250, 0.250): 2.18 2.18 2.18 3.27 3.27 3.27 6.25 6.25 7.58 7.58 7.58 21.79 23.47 23.47 23.47

Further known sources of error: the electrons' incomplete convergence; the phonons' missing dipole–dipole term.
